# A search for the first reaction for S1: NaCr3Cl8O

Its self-consistent runs, the preliminary ones and those for corrections included. Energies and band edges depend on the cutoff and k-points, and different programs and functionals share no zero
| Program | Functional | Cutoff (eV) | Cell | Å³/atom | k-points | Energy (eV) | Pressure (GPa) | Largest force (eV/Å) |
| --- | --- | --- | --- | --- | --- | --- | --- | --- |
| VASP | r2scan+rvv10 (spin) | 500 | Cr2Cl6 | 23.656 | 5 | −79.96390 |  | 0.0427 |
| VASP | r2scan+rvv10 (spin) | 600 | Cr2Cl6 | 22.090 | 5 | −80.05517 | 0.006 | 0.0027 |
| VASP | r2scan+rvv10 | 500 | Cr2Cl6 | 22.090 | 5 | −74.74173 |  | 0.5082 |
| VASP | r2scan+rvv10 (spin) | 500 | Cr2Cl6 | 22.090 | 5 | −80.00688 |  | 0.0051 |
| VASP | r2scan+rvv10 (spin) | 500 | Cr2Cl6 | 22.090 | 5 | −79.98528 |  | 0.0213 |
| VASP | r2scan+rvv10 (spin) | 500 | Cr4Cl12 | 22.090 | 4 | −160.01402 |  | 0.0095 |
| VASP | r2scan+rvv10 (spin) | 500 | Cr2Cl6 | 22.090 | 8 | −80.00794 |  | 0.0037 |
| VASP | r2scan+rvv10 (spin) | 500 | Cr4Cl12 | 22.090 | 4 | −159.97103 |  | 0.0204 |
| VASP | r2scan+rvv10 (spin) | 600 | Cr2Cl6 | 22.090 | 23 | −80.05476 | 0.098 | 0.0023 |
| VASP | r2scan+rvv10 (spin) | 500 | Na1Cl1 | 21.943 | 10 | −13.30872 |  | 0.0000 |
| VASP | r2scan+rvv10 | 600 | Na1Cl1 | 21.407 | 8 | −13.31157 | 0.001 | 0.0000 |
| VASP | r2scan+rvv10 | 600 | Na1Cl1 | 21.407 | 22 | −13.31332 | 0.087 | 0.0000 |
| VASP | r2scan+rvv10 (spin) | 500 | Cr4O6 | 9.773 | 13 | −125.14555 |  | 0.0436 |
| VASP | r2scan+rvv10 (spin) | 600 | Cr4O6 | 9.686 | 10 | −125.20748 | 0.102 | 0.0005 |
| VASP | r2scan+rvv10 | 500 | Cr4O6 | 9.686 | 13 | −117.00098 |  | 1.2994 |
| VASP | r2scan+rvv10 (spin) | 500 | Cr4O6 | 9.686 | 13 | −125.14691 |  | 0.0029 |
| VASP | r2scan+rvv10 (spin) | 500 | Cr4O6 | 9.686 | 13 | −125.13954 |  | 0.4577 |
| VASP | r2scan+rvv10 (spin) | 500 | Cr4O6 | 9.686 | 13 | −125.25606 |  | 0.2017 |
| VASP | r2scan+rvv10 (spin) | 500 | Cr4O6 | 9.686 | 13 | −125.39213 |  | 0.3998 |
| VASP | r2scan+rvv10 (spin) | 500 | Cr8O12 | 9.686 | 16 | −250.62409 |  | 0.5019 |
| VASP | r2scan+rvv10 (spin) | 600 | Cr4O6 | 9.569 | 10 | −125.51719 | 0.011 | 0.0075 |
| VASP | r2scan+rvv10 (spin) | 600 | Cr8O12 | 9.587 | 8 | −250.88161 | 0.012 | 0.0080 |
| VASP | r2scan+rvv10 | 600 | O1H2 | 650.000 | 1 | −15.06425 | −0.002 | 0.0013 |
| VASP | r2scan+rvv10 | 600 | O1H2 | 650.000 | 1 | −15.06427 | −0.002 | 0.0012 |
| VASP | r2scan+rvv10 (spin) | 500 | H24O12 | 7.553 | 6 | −189.25167 |  | 0.1471 |
| VASP | r2scan+rvv10 | 600 | H24O12 | 7.623 | 6 | −189.36414 | 0.038 | 0.0126 |
| VASP | r2scan+rvv10 | 600 | H24O12 | 7.623 | 16 | −189.36346 | −0.243 | 0.0133 |
| VASP | r2scan+rvv10 (spin) | 500 | H24O12 | 7.799 | 6 | −189.14530 |  | 0.1302 |
| VASP | r2scan+rvv10 | 600 | H24O12 | 7.701 | 6 | −189.29033 | 0.054 | 0.0072 |
| VASP | r2scan+rvv10 | 600 | H24O12 | 7.701 | 18 | −189.29000 | −0.189 | 0.0077 |
| VASP | r2scan+rvv10 (spin) | 500 | H8O4 | 6.227 | 12 | −63.04217 |  | 0.1829 |
| VASP | r2scan+rvv10 | 600 | H8O4 | 6.065 | 12 | −63.09342 | 0.128 | 0.0228 |
| VASP | r2scan+rvv10 | 600 | H8O4 | 6.065 | 40 | −63.09322 | −0.156 | 0.0229 |
| VASP | r2scan+rvv10 (spin) | 500 | H14Cl2O6 | 9.798 | 10 | −116.42924 |  | 0.1482 |
| VASP | r2scan+rvv10 | 600 | H14Cl2O6 | 9.230 | 10 | −116.52120 | −0.002 | 0.0246 |
| VASP | r2scan+rvv10 | 600 | H14Cl2O6 | 9.230 | 33 | −116.52137 | −0.113 | 0.0249 |
| VASP | r2scan+rvv10 (spin) | 500 | Cr2H2O4 | 7.814 | 24 | −78.69890 |  | 0.1107 |
| VASP | r2scan+rvv10 (spin) | 600 | Cr2H2O4 | 7.763 | 16 | −78.73051 | −0.049 | 0.0041 |
| VASP | r2scan+rvv10 | 500 | Cr2H2O4 | 7.763 | 20 | −74.07657 |  | 1.1776 |
| VASP | r2scan+rvv10 (spin) | 500 | Cr2H2O4 | 7.763 | 20 | −78.69862 |  | 0.0339 |
| VASP | r2scan+rvv10 (spin) | 500 | Cr2H2O4 | 7.763 | 20 | −78.67345 |  | 0.1104 |
| VASP | r2scan+rvv10 (spin) | 500 | Cr4H4O8 | 7.763 | 15 | −157.43965 |  | 0.1566 |
| VASP | r2scan+rvv10 (spin) | 500 | Cr2H2O4 | 7.763 | 23 | −78.70012 |  | 0.0332 |
| VASP | r2scan+rvv10 (spin) | 500 | Cr4H4O8 | 7.763 | 15 | −157.39250 |  | 0.0497 |
| VASP | r2scan+rvv10 (spin) | 500 | Cr4H4O8 | 7.763 | 14 | −157.41768 |  | 0.1583 |
| VASP | r2scan+rvv10 (spin) | 500 | Cr4H4O8 | 7.763 | 16 | −157.38554 |  | 0.1020 |
| VASP | r2scan+rvv10 (spin) | 600 | Cr4H4O8 | 7.716 | 15 | −157.52761 | 0.095 | 0.0045 |
| VASP | r2scan+rvv10 (spin) | 500 | Cr2Cl6 | 23.791 | 10 | −79.95654 |  | 0.0726 |
| VASP | r2scan+rvv10 (spin) | 600 | Cr2Cl6 | 22.180 | 10 | −80.05294 | 0.008 | 0.0050 |
| VASP | r2scan+rvv10 | 500 | Cr2Cl6 | 22.180 | 10 | −74.76013 |  | 0.4716 |
| VASP | r2scan+rvv10 (spin) | 500 | Cr2Cl6 | 22.180 | 10 | −80.00566 |  | 0.0052 |
| VASP | r2scan+rvv10 (spin) | 500 | Cr2Cl6 | 22.180 | 10 | −79.98527 |  | 0.0255 |
| VASP | r2scan+rvv10 (spin) | 500 | Cr4Cl12 | 22.180 | 6 | −159.99714 |  | 0.0337 |
| VASP | r2scan+rvv10 (spin) | 500 | Cr2Cl6 | 22.180 | 11 | −80.00527 |  | 0.0060 |
| VASP | r2scan+rvv10 (spin) | 500 | Cr4Cl12 | 22.180 | 6 | −159.97905 |  | 0.0305 |
| VASP | r2scan+rvv10 (spin) | 500 | Cr4Cl12 | 22.180 | 6 | −160.00964 |  | 0.0102 |
| VASP | r2scan+rvv10 (spin) | 600 | Cr2Cl6 | 22.180 | 39 | −80.05272 | 0.092 | 0.0057 |
| VASP | r2scan+rvv10 (spin) | 500 | Cr4H12O12 | 7.411 | 6 | −220.67665 |  | 0.3306 |
| VASP | r2scan+rvv10 (spin) | 600 | Cr4H12O12 | 7.293 | 6 | −220.82732 | −0.076 | 0.0276 |
| VASP | r2scan+rvv10 | 500 | Cr4H12O12 | 7.293 | 6 | −209.96552 |  | 0.6065 |
| VASP | r2scan+rvv10 (spin) | 500 | Cr4H12O12 | 7.293 | 6 | −220.72107 |  | 0.0501 |
| VASP | r2scan+rvv10 (spin) | 500 | Cr4H12O12 | 7.293 | 6 | −220.71130 |  | 0.0477 |
| VASP | r2scan+rvv10 (spin) | 500 | Cr4H12O12 | 7.293 | 14 | −220.70978 |  | 0.0552 |
| VASP | r2scan+rvv10 (spin) | 600 | Cr4H12O12 | 7.293 | 23 | −220.82632 | −0.094 | 0.0275 |
